# Local structure and the atoms' vibrations: NaB4SbF16, polymorph S173

The nominal charges in NaB4SbF16 are Na +1, B +3, Sb +3 and F -1.

Local structure and the atoms' vibrations of polymorph S173: near contacts, from the learned potential's harmonic phonons
| Pair | Contacts in the primitive cell | Mean length (Å) | Static variance (Å²) | Thermal σ² at 20 K (Å²) | At 300 K | Range of lengths (Å) | Range of σ² at 300 K |
| --- | --- | --- | --- | --- | --- | --- | --- |
| B–F | 30 | 1.388 | 0.0074 | 0.0026 | 0.0031 | 1.309 to 1.641 | 0.0018 to 0.0117 |
| Na–F | 16 | 2.446 | 0.0248 | 0.0102 | 0.0517 | 2.290 to 2.786 | 0.0159 to 0.1755 |
| Sb–F from 1.90 Å | 4 | 1.897 | 0.0000 | 0.0017 | 0.0019 | 1.895 to 1.900 | 0.0019 to 0.0019 |
| Sb–F from 2.13 Å | 2 | 2.126 | 0.0000 | 0.0031 | 0.0061 | 2.126 to 2.126 | 0.0061 to 0.0061 |
| Sb–F from 2.35 Å | 2 | 2.355 | 0.0000 | 0.0044 | 0.0148 | 2.355 to 2.355 | 0.0148 to 0.0148 |

The atoms' vibrations in S173, where β is the reduced partition function ratio for a nominal isotope one unit heavier than the element's mean mass
| Element | Kinetic energy at 300 K (meV) | Mean force constant (N/m) | 1000 ln β per mass unit at 300 K | At 600 K |
| --- | --- | --- | --- | --- |
| B | 91.47 | 658 | 172.58 | 55.38 |
| F | 51.76 | 242 | 25.11 | 7.25 |
| Na | 40.71 | 36 | 3.11 | 0.79 |
| Sb | 42.15 | 362 | 1.06 | 0.29 |

Limits and warnings
The motion is harmonic, so the peaks are symmetric. These values have no error bar of their own.
With the force constants interpolated between the supercell's own wave vectors, S173 has imaginary modes down to 0.18i THz, which are left out of any sum that meets them. At q = (−1/8, 0, 0) in the conventional cell's reciprocal axes, interpolation gives 0.18i THz, and a supercell that holds that wave vector gives 0.26 THz. So that mode is an artefact of the interpolation.
In S173 55% of the rms force at 300 K isn't harmonic, so its values at that temperature and above are rough.
For Na in S173 41% of the rms force isn't harmonic at 100 K, so that element's motion is rough from there.
No separate long-range electric term is added to the phonons, so the splitting of longitudinal from transverse optical modes is missing at Γ and rough near it.
Neutrons are strongly absorbed by natural B, and that absorption is left out.

Wall time and hardware
The phonons, the pair distributions and the neutron spectra together, in the learned potential, for S173 (44 atoms in the cell): 78 s on one H100 and 20 CPU cores, both shared with up to five other calculations.
